# A search for the easiest hydrolysis for S1: Ta3Al5Te12N2

Its self-consistent runs, the preliminary ones and those for corrections included. Energies and band edges depend on the cutoff and k-points, and different programs and functionals share no zero
| Program | Functional | Cutoff (eV) | Cell | Å³/atom | k-points | Energy (eV) | Pressure (GPa) | Largest force (eV/Å) |
| --- | --- | --- | --- | --- | --- | --- | --- | --- |
| VASP | r2scan+rvv10 (spin) | 500 | Al2N2 | 10.408 | 21 | −38.05245 |  | 0.0016 |
| VASP | r2scan+rvv10 | 600 | Al2N2 | 10.348 | 15 | −38.04971 | 0.057 | 0.0006 |
| VASP | r2scan+rvv10 | 600 | Al2N2 | 10.348 | 56 | −38.05494 | 0.065 | 0.0033 |
| VASP | r2scan+rvv10 (spin) | 500 | Al16Te24 | 34.931 | 3 | −733.38029 |  | 0.0715 |
| VASP | r2scan+rvv10 | 600 | Al16Te24 | 33.431 | 3 | −733.45529 | 0.019 | 0.0060 |
| VASP | r2scan+rvv10 | 600 | Al16Te24 | 33.431 | 8 | −733.56705 | 0.002 | 0.0239 |
| VASP | r2scan+rvv10 (spin) | 500 | Ta4Te12 | 29.323 | 6 | −511.01486 |  | 0.3734 |
| VASP | r2scan+rvv10 | 600 | Ta4Te12 | 27.647 | 6 | −511.23868 | −0.017 | 0.0194 |
| VASP | r2scan+rvv10 | 600 | Ta4Te12 | 27.647 | 26 | −511.19658 | 0.136 | 0.0947 |
| VASP | r2scan+rvv10 (spin) | 500 | Ta4Te12 | 27.647 | 20 | −511.16764 |  | 0.1150 |
| VASP | r2scan+rvv10 | 500 | Ta4Te12 | 27.647 | 20 | −511.16764 |  | 0.1148 |
| VASP | r2scan+rvv10 | 600 | Ta4Te12 | 27.647 | 35 | −511.19339 | 0.135 | 0.0945 |
| VASP | r2scan+rvv10 (spin) | 500 | Ta3Te6 | 28.478 | 9 | −307.29369 |  | 0.1103 |
| VASP | r2scan+rvv10 (spin) | 600 | Ta3Te6 | 26.796 | 13 | −307.39054 | 0.010 | 0.0181 |
| VASP | r2scan+rvv10 (spin) | 600 | Ta3Te6 | 26.796 | 13 | −307.39055 | 0.007 | 0.0176 |
| VASP | r2scan+rvv10 (spin) | 500 | Ta3Te6 | 26.796 | 35 | −307.34752 |  | 0.1143 |
| VASP | r2scan+rvv10 | 500 | Ta3Te6 | 26.796 | 35 | −307.34752 |  | 0.1135 |
| VASP | r2scan+rvv10 | 600 | Ta3Te6 | 26.796 | 64 | −307.36762 | 0.099 | 0.1019 |
| VASP | r2scan+rvv10 | 600 | Ta3Te6 | 26.804 | 64 | −307.37714 | −0.033 | 0.0131 |
| VASP | r2scan+rvv10 | 600 | O1H2 | 650.000 | 1 | −15.06425 | −0.002 | 0.0013 |
| VASP | r2scan+rvv10 | 600 | O1H2 | 650.000 | 1 | −15.06426 | −0.002 | 0.0012 |
| VASP | r2scan+rvv10 | 600 | Te1H2 | 650.000 | 1 | −31.05201 | −0.001 | 0.0010 |
| VASP | r2scan+rvv10 (spin) | 500 | Al4O6 | 8.514 | 13 | −95.09788 |  | 0.0294 |
| VASP | r2scan+rvv10 | 600 | Al4O6 | 8.441 | 10 | −95.10422 | 0.030 | 0.0027 |
| VASP | r2scan+rvv10 | 600 | Al4O6 | 8.441 | 32 | −95.10554 | 0.064 | 0.0028 |
